# A swap for S16: Ta3Al5Te12N2

Its self-consistent runs, the preliminary ones and those for corrections included. Energies and band edges depend on the cutoff and k-points, and different programs and functionals share no zero. A gap that is reported also takes in k-points off these meshes
| Program | Functional | Cutoff (eV) | Cell | Å³/atom | k-points | Energy (eV) | Band edges on its mesh (eV) | Pressure (GPa) | Largest force (eV/Å) |
| --- | --- | --- | --- | --- | --- | --- | --- | --- | --- |
| Our DFT code | r2scan+rvv10 | 500 | Al10Ta6N4Te24 | 30.295 | 6 | −234438.11138 | 6.8028 7.2179 | −0.126 | 0.0725 |
| Our DFT code | r2scan+rvv10 | 500 | Al10Ta6N4Te24 | 30.133 | 10 | −234438.13043 | 6.8831 7.2586 | −0.000 | 0.0027 |
| Our DFT code | r2scan+rvv10 | 500 | Al10Ta6N4Te24 | 30.133 | 20 | −234438.13222 | 6.8915 7.2602 | −0.000 | 0.0103 |
| Our DFT code | r2scan+rvv10 | 500 | Al10Ta6N4Te24 | 30.133 | 19 | −234438.13176 | 6.8846 7.2599 | −0.000 | 0.0052 |
| Our DFT code | r2scan+rvv10 | 500 | Al20Ta12N8Te48 | 30.133 | 4 | −468875.15698 | 6.7651 7.0743 | 0.077 | 0.0167 |
| Our DFT code | r2scan+rvv10 (spin) | 500 | Al20Ta12N8Te48 | 30.133 | 4 | −468875.15698 | 6.7651 7.0743 | 0.077 | 0.0167 |
| Our DFT code | r2scan+rvv10 | 500 | Al20Ta12N8Te48 | 30.133 | 4 | −468874.87796 | 6.8263 7.1446 | −0.422 | 0.0138 |
| Our DFT code | r2scan+rvv10 (spin) | 500 | Al20Ta12N8Te48 | 30.133 | 4 | −468874.87796 | 6.8263 7.1446 | −0.422 | 0.0138 |
| Our DFT code | r2scan+rvv10 | 500 | Al20Ta12N8Te48 | 30.133 | 4 | −468875.13601 | 6.9010 7.1945 | −0.040 | 0.0190 |
| Our DFT code | r2scan+rvv10 (spin) | 500 | Al20Ta12N8Te48 | 30.133 | 4 | −468875.13601 | 6.9010 7.1945 | −0.040 | 0.0190 |
| Our DFT code | r2scan+rvv10 | 500 | Al10Ta6N4Te24 | 30.133 | 19 | −234438.13239 | 6.8829 7.2491 | −0.000 | 0.0107 |
| Our DFT code | r2scan+rvv10 | 500 | Al10Ta6N4Te24 | 30.133 | 11 | −234438.13033 | 6.8881 7.2605 |  |  |
| Our DFT code | r2scan+rvv10 | 500 | Al10Ta6N4Te24 | 30.133 | 7 | −234438.13317 | 6.8454 7.2621 | −0.001 | 0.0125 |
| Our DFT code | r2scan+rvv10 | 500 | Al20Ta12N8Te48 | 30.133 | 10 | −468875.15965 | 6.7930 7.0630 | 0.077 | 0.0173 |
| Our DFT code | r2scan+rvv10 | 500 | Al20Ta12N8Te48 | 30.133 | 10 | −468875.13424 | 6.9699 7.1567 | −0.040 | 0.0222 |
| Our DFT code | r2scan+rvv10 | 500 | Al20Ta12N8Te48 | 30.133 | 4 | −468875.81753 | 6.7029 7.0173 | −0.143 | 0.0115 |
